# The study of a defect for S1: Ba5Mg4Br18

Its self-consistent runs, the preliminary ones and those for corrections included. Energies and band edges depend on the cutoff and k-points, and different programs and functionals share no zero. A gap that is reported also takes in k-points off these meshes
| Program | Functional | Cutoff (eV) | Cell | Å³/atom | k-points | Energy (eV) | Band edges on its mesh (eV) | Pressure (GPa) | Largest force (eV/Å) |
| --- | --- | --- | --- | --- | --- | --- | --- | --- | --- |
| Our DFT code | r2scan+rvv10 | 500 | Ba5Mg4Br18 | 31.779 | 10 | −87819.69429 | 3.1291 7.9205 | 0.011 | 0.0300 |
| Our DFT code | r2scan+rvv10 | 500 | Ba5Mg4Br18 | 31.716 | 10 | −87819.69569 | 3.1560 7.9391 | 0.001 | 0.0049 |
| Our DFT code | r2scan+rvv10 | 500 | Ba5Mg4Br18 | 31.716 | 26 | −87819.69582 | 3.1560 7.9391 | 0.000 | 0.0049 |
| Our DFT code | r2scan (the frozen core as stored) | 500 | Ba5Mg4Br18 | 31.716 | 10 | −87857.26088 | 3.1639 8.0234 | 0.710 | 0.0259 |
| Our DFT code | r2scan (the frozen core as stored) | 500 | Ba5Mg4Br18 | 31.716 | 26 | −87857.26099 | 3.1638 8.0234 | 0.710 | 0.0258 |
| Our DFT code | r2scan (the frozen core as stored) | 500 | Ba5Mg4Br18 | 31.716 | 26 | −87857.26099 | 3.1638 8.0234 |  |  |
| Our DFT code | hse06 (the frozen core as stored) | 500 | Ba5Mg4Br18 | 31.716 | 3 | −87653.10524 | 2.6981 7.9893 |  |  |
| Our DFT code | r2scan (the frozen core as stored) | 500 | Ba5Mg4Br18 | 31.716 | 18 | −87857.26096 | 3.1639 8.0234 | 0.710 | 0.0258 |
| VASP | r2scan | 330 | Ba5Mg4Br18 | 31.716 | 18 | −444.89993 |  | 0.853 | 0.0886 |
| VASP | r2scan+rvv10 | 330 | Ba5Mg4Br18 | 31.716 | 18 | −439.64438 |  | 0.242 | 0.0861 |
| Our DFT code | r2scan | 500 | Ba5Mg4Br18 | 31.716 | 10 | −87857.25908 | 3.1686 8.0312 | 0.725 | 0.0233 |
| Our DFT code | r2scan | 500 | Ba5Mg4Br18 | 31.716 | 26 | −87857.25919 | 3.1686 8.0312 | 0.725 | 0.0232 |
| Our DFT code | r2scan | 500 | Ba5Mg4Br18 | 31.716 | 10 | −87857.25908 | 3.1686 8.0312 |  |  |
| VASP | r2scan+rvv10 | 330 | Ba1 | 65.100 | 47 | −26.19118 |  | −0.196 | 0.0000 |
| VASP | r2scan+rvv10 | 330 | Li1 | 21.007 | 104 | −2.31577 |  | 0.021 | 0.0000 |
| VASP | r2scan+rvv10 | 330 | Mg2 | 22.578 | 105 | −8.04209 |  | −0.429 | 0.0000 |
| Our DFT code | r2scan+rvv10 (spin) | 500 | Ba4Br8 | 34.482 | 10 | −46211.50152 | 3.5976 8.3477 | −0.726 | 0.0301 |
| Our DFT code | r2scan+rvv10 | 500 | Ba4Br8 | 33.780 | 8 | −46211.52638 | 3.8239 8.5420 | −0.127 | 0.0270 |
| Our DFT code | r2scan+rvv10 | 500 | Ba4Br8 | 33.780 | 28 | −46211.52682 | 3.8239 8.5420 | −0.128 | 0.0270 |
| Our DFT code | r2scan+rvv10 (spin) | 500 | Mg1Br2 | 27.920 | 24 | −7514.06610 | 1.7305 6.9344 | −0.554 | 0.0257 |
| Our DFT code | r2scan+rvv10 | 500 | Mg1Br2 | 26.472 | 12 | −7514.07502 | 2.4335 7.5198 | 0.038 | 0.0245 |
| Our DFT code | r2scan+rvv10 | 500 | Mg1Br2 | 26.479 | 17 | −7514.07545 | 2.4092 7.5189 | −0.006 | 0.0036 |
| Our DFT code | r2scan+rvv10 | 500 | Mg1Br2 | 26.479 | 69 | −7514.07724 | 2.4084 7.5185 | −0.021 | 0.0026 |
| Our DFT code | r2scan+rvv10 (spin) | 500 | Ba4Mg2Br12 | 33.030 | 10 | −61239.50332 | 2.8642 8.0472 | −0.635 | 0.0250 |
| Our DFT code | r2scan+rvv10 | 500 | Ba4Mg2Br12 | 31.992 | 6 | −61239.54924 | 3.2630 8.4642 | −0.047 | 0.0259 |
| Our DFT code | r2scan+rvv10 | 500 | Ba4Mg2Br12 | 31.992 | 25 | −61239.54987 | 3.2629 8.4641 | −0.047 | 0.0257 |
| Our DFT code | r2scan+rvv10 (spin) | 500 | Li2Mg1Br4 | 23.624 | 16 | −13514.07645 | 1.7952 7.1470 | −0.572 | 0.0132 |
| Our DFT code | r2scan+rvv10 | 500 | Li2Mg1Br4 | 23.044 | 12 | −13514.08385 | 2.0506 7.4291 | −0.034 | 0.0087 |
| Our DFT code | r2scan+rvv10 | 500 | Li2Mg1Br4 | 23.044 | 48 | −13514.08541 | 2.0502 7.4289 | −0.041 | 0.0082 |
